# A search for the first reaction for F1-1: Sr2SnB12O21

Its self-consistent runs, the preliminary ones and those for corrections included. Energies and band edges depend on the cutoff and k-points, and different programs and functionals share no zero
| Program | Functional | Cutoff (eV) | Cell | Å³/atom | k-points | Energy (eV) | Pressure (GPa) | Largest force (eV/Å) |
| --- | --- | --- | --- | --- | --- | --- | --- | --- |
| VASP | r2scan+rvv10 (spin) | 500 | Sn2B8O14 | 8.520 | 12 | −245.70216 |  | 0.1431 |
| VASP | r2scan+rvv10 | 600 | Sn2B8O14 | 8.464 | 8 | −245.71317 | −0.072 | 0.0185 |
| VASP | r2scan+rvv10 | 600 | Sn2B8O14 | 8.464 | 27 | −245.71226 | −0.070 | 0.0182 |
| VASP | r2scan+rvv10 (spin) | 500 | Sr2B8O14 | 8.378 | 12 | −247.12057 |  | 0.0966 |
| VASP | r2scan+rvv10 | 600 | Sr2B8O14 | 8.302 | 8 | −247.12100 | −0.023 | 0.0155 |
| VASP | r2scan+rvv10 | 600 | Sr2B8O14 | 8.302 | 27 | −247.12127 | −0.022 | 0.0155 |
| VASP | r2scan+rvv10 (spin) | 500 | B6O9 | 9.215 | 12 | −134.32141 |  | 0.0608 |
| VASP | r2scan+rvv10 | 600 | B6O9 | 8.861 | 7 | −134.36670 | −0.094 | 0.0182 |
| VASP | r2scan+rvv10 | 600 | B6O9 | 8.861 | 28 | −134.36687 | −0.128 | 0.0183 |
| VASP | r2scan+rvv10 (spin) | 500 | Sn2O4 | 12.091 | 15 | −83.33456 |  | 0.0493 |
| VASP | r2scan+rvv10 | 600 | Sn2O4 | 12.034 | 12 | −83.33603 | −0.226 | 0.0032 |
| VASP | r2scan+rvv10 | 600 | Sn2O4 | 12.034 | 42 | −83.34061 | −0.148 | 0.0051 |
| VASP | r2scan+rvv10 (spin) | 500 | Sn1Pt8 | 15.752 | 9 | −434.32300 |  | 0.0850 |
| VASP | r2scan+rvv10 | 600 | Sn1Pt8 | 15.555 | 15 | −434.35342 | 0.073 | 0.0097 |
| VASP | r2scan+rvv10 (spin) | 500 | Sn1Pt8 | 15.555 | 26 | −434.31929 |  | 0.1060 |
| VASP | r2scan+rvv10 | 500 | Sn1Pt8 | 15.555 | 26 | −434.31929 |  | 0.1077 |
| VASP | r2scan+rvv10 | 600 | Sn1Pt8 | 15.555 | 42 | −434.35621 | 0.014 | 0.1235 |
| VASP | r2scan+rvv10 | 600 | Sn1Pt8 | 15.558 | 42 | −434.37131 | −0.037 | 0.0017 |
| VASP | r2scan+rvv10 (spin) | 500 | Sn2Pt6 | 16.204 | 13 | −358.23351 |  | 0.0227 |
| VASP | r2scan+rvv10 | 600 | Sn2Pt6 | 16.156 | 18 | −358.26380 | 0.030 | 0.0017 |
| VASP | r2scan+rvv10 (spin) | 500 | Sn2Pt6 | 16.156 | 38 | −358.23521 |  | 0.0011 |
| VASP | r2scan+rvv10 | 500 | Sn2Pt6 | 16.156 | 38 | −358.23522 |  | 0.0012 |
| VASP | r2scan+rvv10 | 600 | Sn2Pt6 | 16.156 | 64 | −358.28324 | 0.094 | 0.0010 |
